# A pull to the peak of the stress for S9: RbYbAu3

Its self-consistent runs, the preliminary ones and those for corrections included. Energies and band edges depend on the cutoff and k-points, and different programs and functionals share no zero
| Program | Functional | Cutoff (eV) | Cell | Å³/atom | k-points | Energy (eV) | Pressure (GPa) | Largest force (eV/Å) |
| --- | --- | --- | --- | --- | --- | --- | --- | --- |
| Our DFT code | r2scan+rvv10 | 500 | Rb2Yb2Au6 | 30.467 | 68 | −113127.58008 | 0.001 | 0.0003 |
| Our DFT code | r2scan+rvv10 | 500 | Rb2Yb2Au6 | 30.466 | 178 | −113127.58785 | 0.002 | 0.0022 |
| Our DFT code | r2scan+rvv10 | 500 | Rb2Yb2Au6 | 30.598 | 142 | −113127.58135 | 0.178 | 0.0016 |
| Our DFT code | r2scan+rvv10 | 500 | Rb2Yb2Au6 | 30.905 | 142 | −113127.57957 | −0.259 | 0.0006 |
| Our DFT code | r2scan+rvv10 | 500 | Rb2Yb2Au6 | 30.905 | 142 | −113127.57966 | −0.260 | 0.0007 |
| Our DFT code | r2scan+rvv10 | 500 | Rb2Yb2Au6 | 30.597 | 142 | −113127.57971 | 0.168 | 0.0007 |
| Our DFT code | r2scan+rvv10 | 500 | Rb2Yb2Au6 | 30.597 | 142 | −113127.57978 | 0.260 | 0.0014 |
| Our DFT code | r2scan+rvv10 | 500 | Rb2Yb2Au6 | 30.597 | 142 | −113127.58188 | 0.125 | 0.0005 |
| Our DFT code | r2scan+rvv10 | 500 | Rb2Yb2Au6 | 30.714 | 142 | −113127.58275 | −0.031 | 0.0005 |
| Our DFT code | r2scan+rvv10 | 500 | Rb2Yb2Au6 | 30.698 | 142 | −113127.58275 | −0.027 | 0.0005 |
| Our DFT code | r2scan+rvv10 | 500 | Rb2Yb2Au6 | 31.378 | 142 | −113127.57278 | −0.103 | 0.0001 |
| Our DFT code | r2scan+rvv10 | 500 | Rb2Yb2Au6 | 31.170 | 142 | −113127.57624 | −0.101 | 0.0003 |
| Our DFT code | r2scan+rvv10 | 500 | Rb2Yb2Au6 | 30.857 | 142 | −113127.58042 | −0.088 | 0.0007 |
| Our DFT code | r2scan+rvv10 | 500 | Rb2Yb2Au6 | 30.449 | 142 | −113127.58237 | −0.049 | 0.0001 |
| Our DFT code | r2scan+rvv10 | 500 | Rb2Yb2Au6 | 30.592 | 142 | −113127.58264 | −0.024 | 0.0002 |
| Our DFT code | r2scan+rvv10 | 500 | Rb2Yb2Au6 | 30.538 | 142 | −113127.58288 | −0.008 | 0.0004 |
| Our DFT code | r2scan+rvv10 | 500 | Rb2Yb2Au6 | 30.501 | 142 | −113127.58301 | −0.002 | 0.0013 |
| Our DFT code | r2scan+rvv10 | 500 | Rb2Yb2Au6 | 30.511 | 142 | −113127.58299 | −0.005 | 0.0019 |
| Our DFT code | r2scan+rvv10 | 500 | Rb2Yb2Au6 | 30.507 | 142 | −113127.58302 | −0.002 | 0.0008 |
| Our DFT code | r2scan+rvv10 | 500 | Rb2Yb2Au6 | 30.928 | 142 | −113127.58050 | −0.058 | 0.0013 |
| Our DFT code | r2scan+rvv10 | 500 | Rb2Yb2Au6 | 30.878 | 142 | −113127.58069 | −0.048 | 0.0003 |
| Our DFT code | r2scan+rvv10 | 500 | Rb2Yb2Au6 | 30.751 | 142 | −113127.58084 | −0.034 | 0.0014 |
| Our DFT code | r2scan+rvv10 | 500 | Rb2Yb2Au6 | 30.658 | 142 | −113127.58100 | −0.019 | 0.0010 |
| Our DFT code | r2scan+rvv10 | 500 | Rb2Yb2Au6 | 30.305 | 142 | −113127.58147 | 0.022 | 0.0004 |
| Our DFT code | r2scan+rvv10 | 500 | Rb2Yb2Au6 | 30.447 | 142 | −113127.58135 | 0.012 | 0.0006 |
| Our DFT code | r2scan+rvv10 | 500 | Rb2Yb2Au6 | 30.359 | 142 | −113127.58145 | 0.022 | 0.0006 |
